# Inelastic neutron scattering: K8MnZn2Co2Cu2PtF24, polymorph S416

The nominal charges in K8MnZn2Co2Cu2PtF24 are K +1, Mn +2, Zn +2, Co +2, Cu +2, Pt +2 and F -1.

Inelastic neutron scattering of polymorph S416: peaks of a powder's coherent one-phonon spectrum at 20 K, from the learned potential's phonons, averaged over Q from 2 to 10 1/Å
A peak is a bin, 0.97 meV wide, that stands over three combined standard errors above the dip between it and any higher one. The search starts after the first bin that lies wholly above 0.1 THz, and at most the ten highest are listed.
| Energy (meV) | THz | S (fm² per meV and atom) | Standard error of S over ten batches of directions |
| --- | --- | --- | --- |
| 12.2 | 2.94 | 0.1444 | ±0.0019 |
| 14.1 | 3.41 | 0.1403 | ±0.0013 |
| 19.9 | 4.82 | 0.1167 | ±0.0015 |
| 26.7 | 6.46 | 0.1005 | ±0.0012 |
| 33.5 | 8.11 | 0.0399 | ±0.0004 |
| 37.4 | 9.05 | 0.0328 | ±0.0006 |
| 44.2 | 10.70 | 0.0172 | ±0.0005 |
| 47.2 | 11.40 | 0.0160 | ±0.0005 |
| 66.6 | 16.10 | 0.0254 | ±0.0007 |
| 69.5 | 16.81 | 0.0227 | ±0.0007 |

Limits and warnings
The bars cover the sampling alone. Incoherent scattering, absorption, scattering by several phonons and the modes' widths are left out, as is which Q and E an instrument can reach.
In S416 53% of the rms force at 600 K isn't harmonic, so its values at that temperature and above are rough.
For K in S416 46% of the rms force isn't harmonic at 300 K, so that element's motion is rough from there.
No separate long-range electric term is added to the phonons, so the splitting of longitudinal from transverse optical modes is missing at Γ and rough near it.
The potential has no spins, and magnetic scattering is left out.

Wall time and hardware
The phonons, the pair distributions and the neutron spectra together, in the learned potential, for S416 (40 atoms in the cell): 22 s on one H100 and 20 CPU cores, both shared with up to five other calculations.
